# A search for the voltage window for F1-1: KRbV3AgO9

Its self-consistent runs, the preliminary ones and those for corrections included. Energies and band edges depend on the cutoff and k-points, and different programs and functionals share no zero
| Program | Functional | Cutoff (eV) | Cell | Å³/atom | k-points | Energy (eV) | Pressure (GPa) | Largest force (eV/Å) |
| --- | --- | --- | --- | --- | --- | --- | --- | --- |
| VASP | r2scan+rvv10 (spin) | 500 | Rb4V4O12 | 17.173 | 8 | −247.30360 |  | 0.6226 |
| VASP | r2scan+rvv10 | 600 | Rb4V4O12 | 16.701 | 5 | −247.43770 | −0.048 | 0.0117 |
| VASP | r2scan+rvv10 | 600 | Rb4V4O12 | 16.701 | 22 | −247.43784 | −0.063 | 0.0124 |
| VASP | r2scan+rvv10 (spin) | 500 | K2V4Ag2O12 | 14.978 | 9 | −230.82541 |  | 0.5383 |
| VASP | r2scan+rvv10 | 600 | K2V4Ag2O12 | 14.632 | 6 | −231.00874 | −0.023 | 0.0304 |
| VASP | r2scan+rvv10 | 600 | K2V4Ag2O12 | 14.632 | 24 | −231.00837 | −0.032 | 0.0303 |
| VASP | r2scan+rvv10 (spin) | 500 | V2Ag6O8 | 14.434 | 9 | −210.65003 |  | 0.3415 |
| VASP | r2scan+rvv10 | 600 | V2Ag6O8 | 14.088 | 6 | −210.84036 | 0.165 | 0.0288 |
| VASP | r2scan+rvv10 | 600 | V2Ag6O8 | 14.088 | 34 | −210.84067 | 0.189 | 0.0289 |
| VASP | r2scan+rvv10 (spin) | 500 | K4V4O12 | 15.663 | 8 | −216.45927 |  | 0.6091 |
| VASP | r2scan+rvv10 | 600 | K4V4O12 | 15.178 | 6 | −216.59901 | −0.028 | 0.0071 |
| VASP | r2scan+rvv10 | 600 | K4V4O12 | 15.178 | 22 | −216.59818 | −0.029 | 0.0053 |
| VASP | r2scan+rvv10 (spin) | 500 | Rb3V5O14 | 15.825 | 8 | −264.05617 |  | 0.8256 |
| VASP | r2scan+rvv10 | 600 | Rb3V5O14 | 15.190 | 4 | −264.22837 | −0.031 | 0.0129 |
| VASP | r2scan+rvv10 | 600 | Rb3V5O14 | 15.190 | 16 | −264.22981 | −0.004 | 0.0149 |
| VASP | r2scan+rvv10 (spin) | 500 | Li6V2O8 | 10.429 | 12 | −143.33519 |  | 0.3984 |
| VASP | r2scan+rvv10 | 600 | Li6V2O8 | 10.380 | 10 | −143.42132 | −0.054 | 0.0225 |
| VASP | r2scan+rvv10 | 600 | Li6V2O8 | 10.380 | 30 | −143.42127 | −0.155 | 0.0227 |
| VASP | r2scan+rvv10 (spin) | 500 | K3V5O14 | 14.844 | 8 | −240.78614 |  | 0.8259 |
| VASP | r2scan+rvv10 | 600 | K3V5O14 | 14.301 | 6 | −240.95703 | −0.049 | 0.0113 |
| VASP | r2scan+rvv10 | 600 | K3V5O14 | 14.301 | 16 | −240.95821 | −0.033 | 0.0113 |
